# Phonons of ReMo5 in DFT: BaReMo5

Calculated with VASP (r²SCAN+rVV10) and phonopy.

## The displacements

| Run | Atom | Displacement (Å) | Energy above the undisplaced cell (meV) | Restoring force over displacement (eV/Å²) | Electronic steps |
| --- | --- | --- | --- | --- | --- |
| 1 | Mo 1 | 0.0044 −0.0185 0.0062 | 2.52 | 13.998 | 28 |
| 2 | Mo 1 | −0.0116 0.0000 0.0163 | 2.95 | 13.720 | 25 |
| 3 | Mo 5 | 0.0044 −0.0185 0.0062 | 2.66 | 13.974 | 28 |
| 4 | Mo 5 | −0.0116 0.0000 0.0163 | 3.01 | 13.840 | 26 |
| 5 | Mo 9 | 0.0116 0.0000 0.0163 | 2.35 | 13.257 | 27 |
| 6 | Mo 9 | −0.0116 0.0000 0.0163 | 3.38 | 13.463 | 27 |
| 7 | Mo 9 | 0.0044 −0.0185 0.0062 | 2.53 | 13.283 | 26 |
| 8 | Mo 13 | 0.0116 0.0000 0.0163 | 2.89 | 13.368 | 27 |
| 9 | Mo 13 | −0.0116 0.0000 0.0163 | 2.89 | 13.384 | 25 |
| 10 | Mo 13 | 0.0044 −0.0185 0.0062 | 2.98 | 13.787 | 5 |
| 11 | Mo 17 | 0.0044 −0.0185 0.0062 | 2.62 | 13.528 | 40 |
| 12 | Mo 17 | −0.0116 0.0000 0.0163 | 3.10 | 13.533 | 40 |
| 13 | Mo 21 | 0.0044 −0.0185 0.0062 | 3.14 | 13.534 | 26 |
| 14 | Mo 21 | −0.0116 0.0000 0.0163 | 2.91 | 13.560 | 40 |
| 15 | Mo 25 | 0.0116 0.0000 0.0163 | 2.62 | 13.423 | 26 |
| 16 | Mo 25 | −0.0116 0.0000 0.0163 | 3.21 | 13.092 | 26 |
| 17 | Mo 25 | 0.0044 −0.0185 0.0062 | 2.98 | 13.386 | 26 |
| 18 | Mo 33 | 0.0044 −0.0185 0.0062 | 2.99 | 13.905 | 38 |
| 19 | Mo 33 | −0.0116 0.0000 0.0163 | 2.79 | 13.858 | 40 |
| 20 | Mo 61 | 0.0044 −0.0185 0.0062 | 2.85 | 13.207 | 42 |
| 21 | Mo 61 | −0.0116 0.0000 0.0163 | 2.75 | 13.718 | 40 |
| 22 | Re 81 | 0.0044 −0.0185 0.0062 | 3.15 | 12.979 | 26 |
| 23 | Re 81 | −0.0116 0.0000 0.0163 | 2.77 | 12.752 | 27 |
| 24 | Re 85 | 0.0044 −0.0185 0.0062 | 2.87 | 13.062 | 28 |
| 25 | Re 85 | −0.0116 0.0000 0.0163 | 2.79 | 12.853 | 27 |
| 27 | Mo 5 | −0.0044 0.0185 −0.0062 | 3.36 | 13.910 | 23 |
| 28 | Mo 9 | −0.0116 0.0000 −0.0163 | 3.39 | 13.337 | 26 |
| 29 | Mo 9 | 0.0116 0.0000 −0.0163 | 2.37 | 13.129 | 25 |
| 30 | Mo 9 | −0.0044 0.0185 −0.0062 | 3.31 | 13.755 | 27 |
| 31 | Mo 17 | −0.0044 0.0185 −0.0062 | 3.29 | 13.899 | 27 |
| 32 | Mo 17 | 0.0116 0.0000 −0.0163 | 2.28 | 13.368 | 40 |
| 33 | Mo 21 | −0.0044 0.0185 −0.0062 | 2.71 | 13.462 | 36 |
| 34 | Mo 25 | −0.0116 0.0000 −0.0163 | 3.07 | 13.206 | 33 |
| 35 | Mo 25 | 0.0116 0.0000 −0.0163 | 2.54 | 13.579 | 25 |
| 37 | Re 81 | −0.0044 0.0185 −0.0062 | 2.47 | 13.054 | 46 |
| 38 | Re 85 | −0.0044 0.0185 −0.0062 | 2.72 | 12.972 | 42 |
| 39 | Mo 1 | 0.0116 0.0000 −0.0163 | 2.98 | 13.799 | 25 |
| 40 | Mo 5 | 0.0116 0.0000 −0.0163 | 2.88 | 13.473 | 26 |
| 41 | Mo 13 | −0.0116 0.0000 −0.0163 | 2.89 | 13.359 | 26 |
| 42 | Mo 13 | 0.0116 0.0000 −0.0163 | 2.89 | 13.392 | 26 |
| 43 | Mo 13 | −0.0044 0.0185 −0.0062 | 2.97 | 13.742 | 65 |
| 44 | Mo 21 | 0.0116 0.0000 −0.0163 | 3.04 | 13.924 | 40 |
| 45 | Mo 33 | −0.0044 0.0185 −0.0062 | 3.00 | 13.882 | 26 |
| 46 | Mo 33 | 0.0116 0.0000 −0.0163 | 2.78 | 13.864 | 40 |
| 47 | Mo 61 | −0.0044 0.0185 −0.0062 | 2.85 | 13.152 | 31 |
| 48 | Mo 61 | 0.0116 0.0000 −0.0163 | 2.75 | 13.711 | 40 |
| 49 | Re 81 | 0.0116 0.0000 −0.0163 | 2.85 | 13.123 | 26 |
| 50 | Re 85 | 0.0116 0.0000 −0.0163 | 2.76 | 12.703 | 26 |

## The run that the report quotes

```
DAV:  22    -0.299304737863E+04   -0.73530E-03   -0.43613E-03 23424   0.162E-01    0.423E-01
DAV:  23    -0.299304717436E+04    0.20428E-03   -0.10450E-03 23856   0.768E-02    0.155E-01
DAV:  24    -0.299304716734E+04    0.70206E-05   -0.31116E-04 25976   0.323E-02    0.166E-01
DAV:  25    -0.299304717224E+04   -0.49038E-05   -0.57402E-05 18240   0.225E-02    0.951E-02
DAV:  26    -0.299304715881E+04    0.13429E-04   -0.40321E-05 18096   0.151E-02    0.512E-02
DAV:  27    -0.299304715211E+04    0.67051E-05   -0.28517E-05 16504   0.153E-02    0.363E-02
DAV:  28    -0.299304715395E+04   -0.18412E-05   -0.10873E-05 12976   0.887E-03
   1 F= -.29930472E+04 E0= -.29928533E+04  d E =-.387704E+00
```

```
  FREE ENERGIE OF THE ION-ELECTRON SYSTEM (eV)
  ---------------------------------------------------
  free  energy   TOTEN  =     -2993.04715395 eV

  energy  without entropy=    -2992.65944977  energy(sigma->0) =    -2992.85330186
 POSITION                                       TOTAL-FORCE (eV/Angst)
 -----------------------------------------------------------------------------------
      3.14695     -2.24769     13.29279        -0.056538      0.242244     -0.086590
      3.14257     -2.22918      8.85774         0.001168     -0.023555      0.001786
      3.14257     -2.22918      4.42887        -0.001419     -0.017228     -0.000050
     -3.14257     -2.22918      8.85774         0.001221     -0.024013      0.001495
      6.28514     -4.41620     11.07218         0.003172     -0.025625     -0.001160
     -0.00000     -4.41620     15.50105         0.004370     -0.025978     -0.003267
     -0.00000     -4.41620     11.07218         0.003748     -0.026338     -0.002112
     -0.00000     -4.41620      6.64331         0.002433     -0.025841     -0.001942
      1.56851     -4.42119     13.28662         0.017469     -0.040373     -0.002618
      1.56851     -4.42119      8.85774         0.043187     -0.011839      0.001067
      1.56851     -4.42119      4.42887         0.042077     -0.013736     -0.002075
      1.56851     -4.42119     17.71549         0.041644     -0.010615     -0.003084
      4.71385     -6.63603     11.07218         0.001406     -0.000619      0.000880
      4.71385     -6.63603      6.64331        -0.000784      0.000505      0.000352
     -1.57128     -6.63603     11.07218        -0.000925      0.000476      0.001203
     -1.57129     -6.63603      6.64331         0.002092      0.001193     -0.002518
      1.57128      0.00000     13.28662         0.053114     -0.029236      0.004939
      1.57128      0.00000      8.85774         0.035833      0.000345      0.005466
      1.57128      0.00000      4.42887         0.035476     -0.003010      0.005954
     -4.71385      0.00000      8.85774         0.034173     -0.000320      0.007863
     -0.00000     -6.63574      4.42887        -0.000246      0.006378      0.002126
      6.28514     -6.63574      8.85774        -0.002012      0.010402      0.001730
     -0.00000     -6.63574     13.28662        -0.004984      0.008649      0.001945
     -0.00000     -6.63574      8.85774        -0.003874      0.014314      0.001544
      4.71216     -2.21487     11.07218         0.022359      0.016431      0.000626
      4.71216     -2.21487      6.64331         0.024522      0.017053     -0.000300
     -1.57298     -2.21487     11.07218         0.024289      0.018006     -0.000906
     -1.57298     -2.21487      6.64331         0.036133      0.017760      0.014961
      4.71663     -4.42119     13.28662        -0.003068     -0.044276     -0.003786
      4.71663     -4.42119      8.85774        -0.036227     -0.002065     -0.000140
     -1.56851     -4.42119     13.28662        -0.035037     -0.004226     -0.002576
     -1.56851     -4.42119      8.85774        -0.034079     -0.001296     -0.002616
      3.14257      0.00000     11.07218         0.000150     -0.035923      0.036797
      3.14257      0.00000      6.64331         0.000440     -0.000131     -0.000380
     -3.14257      0.00000     11.07218        -0.000101     -0.000585      0.000232
     -3.14257      0.00000      6.64331         0.000450     -0.017614     -0.018566
      1.57298     -2.21487     11.07218        -0.025054      0.020554      0.017258
      1.57298     -2.21487      6.64331        -0.032648      0.022383      0.006298
     -4.71216     -2.21487     11.07218        -0.032545      0.021936      0.006151
      1.57298     -2.21487     15.50105        -0.038506      0.021198      0.011279
      3.14257     -8.85586     11.07218        -0.002269      0.021072      0.002042
      3.14257     -8.85586      6.64331        -0.002354      0.020907      0.005407
     -3.14257     -8.85586     11.07218        -0.003147      0.023385      0.000946
      3.14257     -8.85586     15.50105        -0.003387      0.021045      0.003722
      6.28514    -11.04289     13.28662         0.000453      0.019533      0.000442
      6.28514    -11.04289      8.85774         0.001770      0.020780      0.000416
     -0.00000    -11.04289     13.28662         0.002004      0.018716     -0.000309
     -0.00000    -11.04289      8.85774         0.002454      0.012426      0.001345
      7.85473    -11.05720     11.07218         0.032013     -0.019600     -0.005439
      1.56959    -11.05720     15.50105         0.033492     -0.018579     -0.005922
      1.56959    -11.05720     11.07218         0.031474     -0.018172     -0.004401
      1.56959    -11.05720      6.64331         0.029997     -0.016951     -0.007690
     -1.57128      0.00000      4.42887        -0.048823     -0.014133     -0.006994
      4.71385      0.00000      8.85774        -0.036011      0.005800     -0.008192
     -1.57128      0.00000     13.28662        -0.036692      0.001693     -0.006911
     -1.57128      0.00000      8.85774        -0.034412      0.004484     -0.004725
      1.57128     -6.63603      2.21444         0.000176      0.000470     -0.000236
      1.57128     -6.63603     15.50105        -0.002753      0.002404     -0.002854
      1.57128     -6.63603     11.07218        -0.001930      0.001173      0.000725
      1.57128     -6.63603      6.64331         0.001314      0.001089     -0.000157
      0.00000      0.00000      2.21444         0.000974     -0.004941      0.001003
      0.00000      0.00000     15.50105         0.001238     -0.004282      0.000737
     -0.00000      0.00000     11.07218         0.000429     -0.004237      0.001946
      0.00000      0.00000      6.64331         0.000521     -0.004706      0.000246
      4.71108     -8.85087     13.28662         0.034187      0.000637      0.003339
      4.71108     -8.85087      8.85774         0.034267      0.005367      0.001909
     -1.57406     -8.85087     13.28662         0.034042      0.004512      0.001836
     -1.57406     -8.85087      8.85774         0.033788      0.000527      0.003667
      4.71554    -11.05720     11.07218        -0.026163     -0.014695      0.002476
     -1.56959    -11.05720     15.50105        -0.026018     -0.014468      0.001988
     -1.56959    -11.05720     11.07218        -0.023751     -0.015112      0.003039
      4.71554    -11.05720     15.50105        -0.023416     -0.013391     -0.001230
      3.14257     -6.63632     13.28662         0.005036     -0.019520     -0.000563
      3.14257     -6.63632      8.85774         0.004107     -0.014119     -0.002999
      3.14257     -6.63632      4.42887         0.004003     -0.013303     -0.001695
      3.14257     -6.63632     17.71549         0.003645     -0.013218     -0.001116
      1.57406     -8.85087      4.42887        -0.044221      0.014599      0.001581
      1.57406     -8.85087     17.71549        -0.044939      0.015967      0.001887
      1.57406     -8.85087     13.28662        -0.041663      0.011273     -0.000254
      1.57406     -8.85087      8.85774        -0.041438      0.010999     -0.000064
      3.14257     -4.41892     11.07218         0.006309      0.001910     -0.009838
      3.14257     -4.41892      6.64331         0.005320      0.019046      0.008159
     -3.14257     -4.41892     11.07218         0.005849      0.019452      0.007571
      3.14257     -4.41892     15.50105         0.005675     -0.019206      0.048376
      0.00000     -2.20480      4.42887         0.003699     -0.000560     -0.006339
      6.28514     -2.20480      8.85775        -0.007081      0.001471     -0.006112
      0.00000     -2.20480     13.28662         0.006605     -0.000352     -0.005436
      0.00000     -2.20480      8.85775        -0.003557      0.000808     -0.003442
      3.14257    -11.06727     13.28661         0.006071      0.000582      0.005699
      3.14257    -11.06727      8.85774         0.003475     -0.006036      0.005927
      3.14257    -11.06727      4.42887         0.007193     -0.003046      0.005740
      3.14257    -11.06727     17.71549         0.010899     -0.008584      0.006355
      6.28514     -8.85314     11.07218        -0.005252     -0.018120     -0.009900
      0.00000     -8.85314     15.50105        -0.005464     -0.020482     -0.005781
      0.00000     -8.85314     11.07218        -0.005326     -0.018540     -0.009284
      0.00000     -8.85314      6.64331        -0.005288     -0.019160     -0.007910
 -----------------------------------------------------------------------------------
    total drift:                                0.000013     -0.001236     -0.000028
```

## Frequencies at the wave vectors that the supercell holds, in THz

(−0.250, 0.500, 0.250): 3.06 3.07 3.14 3.17 3.20 3.21 3.40 3.52 3.60 3.61 3.71 3.78 4.11 4.20 4.26 4.27 4.27 4.37 4.49 4.55 4.67 4.73 4.84 4.87 4.94 5.00 5.05 5.12 5.15 5.24 5.27 5.27 5.38 5.48 5.50 5.54 5.56 5.64 5.64 5.69 5.75 5.77 5.78 5.85 5.88 5.97 6.00 6.04 6.14 6.18 6.26 6.41 6.45 6.61 6.68 6.72 6.76 6.78 6.91 6.91 6.94 6.98 7.04 7.10 7.18 7.25 7.30 7.33 7.44 7.45 7.54 7.59

(0.500, 0.000, 0.500): 3.33 3.36 3.40 3.42 3.49 3.51 3.57 3.58 3.70 3.73 3.85 3.88 4.19 4.23 4.27 4.38 4.39 4.49 4.53 4.62 4.71 4.73 4.75 4.78 4.83 4.86 4.94 4.95 5.08 5.09 5.17 5.19 5.20 5.21 5.25 5.25 5.43 5.50 5.54 5.59 5.60 5.67 5.71 5.73 5.76 5.80 6.08 6.10 6.23 6.24 6.43 6.46 6.91 6.92 6.94 6.95 7.10 7.11 7.23 7.27 7.29 7.32 7.36 7.37 7.70 7.71 7.85 7.86 7.89 7.89 7.98 7.99
